# Phonons of Co2O3 in DFT: Co12PbO19

Calculated with VASP (r²SCAN+rVV10) and phonopy.

## The displacements

| Run | Atom | Displacement (Å) | Energy above the undisplaced cell (meV) | Restoring force over displacement (eV/Å²) | Electronic steps |
| --- | --- | --- | --- | --- | --- |
| 1 | O 1 | −0.0100 0.0173 0.0000 | 4.23 | 20.642 | 18 |
| 2 | O 1 | 0.0000 −0.0108 0.0168 | 3.51 | 16.717 | 17 |
| 3 | Co 49 | 0.0000 −0.0108 0.0168 | 6.08 | 29.688 | 19 |
| 4 | O 1 | 0.0100 −0.0173 0.0000 | 4.35 | 21.144 | 25 |
| 5 | O 1 | 0.0000 0.0108 −0.0168 | 3.59 | 17.557 | 16 |
| 6 | Co 49 | 0.0000 0.0108 −0.0168 | 6.22 | 30.691 | 19 |

## The run that the report quotes

```
DAV:  13    -0.833021601830E+03   -0.48201E-03   -0.51577E-03 15048   0.793E-01    0.950E-02
DAV:  14    -0.833021580705E+03    0.21126E-04   -0.67065E-04 10720   0.621E-01    0.682E-02
DAV:  15    -0.833021557669E+03    0.23036E-04   -0.31636E-04 12928   0.296E-01    0.498E-02
DAV:  16    -0.833021552817E+03    0.48515E-05   -0.77887E-05 11248   0.189E-01    0.367E-02
DAV:  17    -0.833021549304E+03    0.35134E-05   -0.26113E-05  8648   0.996E-02    0.207E-02
DAV:  18    -0.833021543494E+03    0.58097E-05   -0.13472E-05  6192   0.586E-02    0.128E-02
DAV:  19    -0.833021542668E+03    0.82661E-06   -0.12972E-05  7200   0.546E-02
   1 F= -.83302154E+03 E0= -.83302154E+03  d E =-.344594E-12
```

```
  FREE ENERGIE OF THE ION-ELECTRON SYSTEM (eV)
  ---------------------------------------------------
  free  energy   TOTEN  =      -833.02154267 eV

  energy  without entropy=     -833.02154267  energy(sigma->0) =     -833.02154267
 POSITION                                       TOTAL-FORCE (eV/Angst)
 -----------------------------------------------------------------------------------
     -0.71913      4.23723      1.07148        -0.020005      0.025643     -0.040381
      1.65499      8.34933      1.07148        -0.000501     -0.001377     -0.001871
     -3.09325      8.34933      1.07148         0.000883     -0.000327     -0.000016
     -0.71913     12.46142      1.07148         0.002902      0.001397     -0.002520
     -0.71913      1.49584      5.35742        -0.002127      0.000875      0.002680
      1.65499      5.60793      5.35742        -0.000020      0.002143      0.002719
     -3.09325      5.60793      5.35742         0.001121      0.002927      0.002685
     -0.71913      9.72003      5.35742         0.002842     -0.002209     -0.001481
     -0.93587      1.37070      1.07148        -0.001409      0.000974     -0.000536
      1.43825      5.48279      1.07148         0.034587      0.021125     -0.061948
     -3.30999      5.48279      1.07148        -0.000356     -0.000230     -0.001224
     -0.93587      9.59489      1.07148        -0.002071      0.001391     -0.003289
     -0.93587     -1.37070      5.35742        -0.002629     -0.002021      0.000741
      1.43825      2.74140      5.35742         0.001542      0.000433      0.001922
     -3.30999      2.74140      5.35742        -0.000130      0.002955     -0.002329
     -0.93587      6.85349      5.35742        -0.002235     -0.000220      0.004295
     -1.65499      2.86653      3.21445        -0.004818      0.003253     -0.003217
      0.71913      6.97863      3.21445         0.001812      0.030509     -0.045538
     -4.02911      6.97863      3.21445         0.000121     -0.000202     -0.001228
     -1.65499     11.09073      3.21445         0.002728      0.002283     -0.002729
     -1.65499      0.12514      7.50039         0.000852      0.000610      0.004040
      0.71913      4.23723      7.50039        -0.000646      0.003035      0.002197
     -4.02911      4.23723      7.50039        -0.002544      0.002263      0.001540
     -1.65499      8.34933      7.50039        -0.002608     -0.003267      0.000661
      0.93587      4.11210      3.21445        -0.031509      0.102113     -0.074364
      3.30999      8.22419      3.21445         0.001027     -0.000886     -0.002071
     -1.43825      8.22419      3.21445         0.002804     -0.000888     -0.000615
      0.93587     12.33629      3.21445         0.000309     -0.001638     -0.002384
      0.93587      1.37070      7.50039         0.002719     -0.001507      0.004112
      3.30999      5.48280      7.50039        -0.000099      0.000509      0.000667
     -1.43825      5.48280      7.50039         0.000696      0.002632      0.000662
      0.93587      9.59489      7.50039         0.005756      0.001873      0.002460
      0.71913      1.24556      3.21445         0.000263     -0.002630     -0.002289
      3.09325      5.35766      3.21445         0.001091     -0.002195     -0.002176
     -1.65499      5.35766      3.21445         0.045806      0.045436     -0.072836
      0.71913      9.46975      3.21445        -0.002726     -0.001182     -0.002150
      0.71913     -1.49583      7.50039         0.002732      0.001408      0.004026
      3.09325      2.61626      7.50039         0.001875     -0.001031      0.000847
     -1.65499      2.61626      7.50039         0.000790     -0.001077      0.002050
      0.71913      6.72836      7.50039        -0.001464     -0.002373      0.001278
      1.65499      2.61626      1.07148         0.002005     -0.000347     -0.002892
      4.02911      6.72836      1.07148        -0.000489     -0.002528      0.000848
     -0.71913      6.72836      1.07148        -0.007407      0.087778     -0.090665
      1.65499     10.84045      1.07148        -0.000212     -0.001079     -0.003110
      1.65499     -0.12514      5.35742         0.005094      0.000452      0.004947
      4.02911      3.98696      5.35742         0.003424     -0.000550      0.001936
     -0.71913      3.98696      5.35742        -0.000943     -0.000423      0.004492
      1.65499      8.09906      5.35742        -0.001512     -0.000345     -0.000127
     -0.00000      5.49357      2.31393        -0.001034     -0.337789      0.511721
      2.37412      9.59489      2.33078         0.000398      0.002339      0.000999
     -2.37412      9.59489      2.33078        -0.000657      0.002041      0.000724
      0.00000     13.70699      2.33078         0.000550     -0.000553      0.001032
     -0.00000      2.74140      6.61672        -0.000601      0.002457     -0.002314
      2.37412      6.85349      6.61672        -0.001144     -0.003002     -0.000036
     -2.37412      6.85349      6.61672         0.001744      0.000408     -0.001736
      0.00000     10.96559      6.61672         0.000246      0.002268      0.001413
     -0.00000      2.74140      4.09813         0.001481      0.012936     -0.013328
      2.37412      6.85349      4.09813        -0.001418     -0.007501     -0.005327
     -2.37412      6.85349      4.09813        -0.006407     -0.013564     -0.008091
     -0.00000     10.96559      4.09813        -0.001413      0.001753     -0.003258
     -0.00000      0.00000      8.38406        -0.006406     -0.011051     -0.120650
      2.37412      4.11210      8.38406        -0.001063      0.001535      0.000120
     -2.37412      4.11210      8.38406         0.000272      0.002961      0.000977
     -0.00000      8.22419      8.38406         0.000826     -0.001902      0.001996
      0.00000      0.00000      1.95516        -0.000057      0.000021      0.001141
      2.37412      4.11210      1.95516        -0.016890     -0.001325      0.021867
     -2.37412      4.11210      1.95516         0.008419      0.005526      0.015132
      0.00000      8.22419      1.95516         0.007432      0.041977      0.012403
      0.00000     -2.74140      6.24110        -0.000374     -0.000797     -0.002165
      2.37412      1.37070      6.24110        -0.001099     -0.001726     -0.000575
     -2.37412      1.37070      6.24110         0.001821      0.000788     -0.001802
      0.00000      5.48280      6.24110        -0.000459      0.001228     -0.005424
     -0.00000      2.74140      0.18781         0.010924     -0.003810     -0.001746
      2.37412      6.85349      0.18781         0.004030      0.007800     -0.009027
     -2.37412      6.85349      0.18781        -0.026308     -0.010652     -0.004540
      0.00000     10.96559      0.18781         0.000973      0.000155     -0.000643
     -0.00000      0.00000      4.47375         0.000879     -0.000442     -0.000462
      2.37412      4.11210      4.47375        -0.012301     -0.001611     -0.015871
     -2.37412      4.11210      4.47375         0.009879     -0.004316     -0.001672
      0.00000      8.22419      4.47375        -0.009561      0.000363      0.001323
 -----------------------------------------------------------------------------------
    total drift:                                0.000348     -0.000244      0.005387
```

## Frequencies at the wave vectors that the supercell holds, in THz

(0.500, 0.500, 0.000): 5.39 5.88 7.63 7.66 8.25 8.63 8.73 8.98 9.09 11.23 12.32 12.51 14.48 14.75 15.52 15.62 15.99 16.31 17.98 18.58 18.63 18.97 19.50 19.61 20.16 20.20 20.49 20.60 20.93 21.03

(0.000, 0.500, 0.000): 5.83 5.83 6.53 6.53 8.84 8.84 9.61 9.61 11.31 11.31 11.44 11.44 14.62 14.62 15.79 15.79 16.33 16.33 17.91 17.91 19.03 19.03 19.28 19.28 20.06 20.06 20.79 20.79 21.07 21.07

(0.000, 0.000, 0.500): 6.09 6.09 6.09 6.09 7.91 7.91 10.32 10.32 11.52 11.52 11.52 11.52 15.44 15.44 15.44 15.44 15.47 15.47 18.88 18.88 18.88 18.88 19.32 19.32 20.29 20.29 20.29 20.29 20.77 20.77

Further known sources of error: the electrons' incomplete convergence.
